# Local structure and the atoms' vibrations: RbMgAuBr4, polymorph S10

The nominal charges in RbMgAuBr4 are Rb +1, Mg +2, Au +1 and Br -1.

Local structure and the atoms' vibrations of polymorph S10: near contacts, from the learned potential's harmonic phonons
| Pair | Contacts in the primitive cell | Mean length (Å) | Static variance (Å²) | Thermal σ² at 20 K (Å²) | At 300 K | Range of lengths (Å) | Range of σ² at 300 K |
| --- | --- | --- | --- | --- | --- | --- | --- |
| Mg–Br | 12 | 2.673 | 0.0089 | 0.0046 | 0.0127 | 2.573 to 2.818 | 0.0077 to 0.0204 |
| Rb–Br | 14 | 3.472 | 0.0153 | 0.0053 | 0.0316 | 3.300 to 3.676 | 0.0173 to 0.0547 |
| Au–Br | 4 | 2.407 | 0.0000 | 0.0013 | 0.0027 | 2.400 to 2.414 | 0.0026 to 0.0029 |
| Rb–Au from 3.89 Å | 2 | 3.891 | 0.0000 | 0.0060 | 0.0508 | 3.891 to 3.891 | 0.0508 to 0.0508 |
| Rb–Au from 4.21 Å | 6 | 4.316 | 0.0057 | 0.0066 | 0.0597 | 4.210 to 4.381 | 0.0537 to 0.0691 |

The atoms' vibrations in S10, where β is the reduced partition function ratio for a nominal isotope one unit heavier than the element's mean mass
| Element | Kinetic energy at 300 K (meV) | Mean force constant (N/m) | 1000 ln β per mass unit at 300 K | At 600 K |
| --- | --- | --- | --- | --- |
| Mg | 42.68 | 77 | 5.96 | 1.52 |
| Br | 39.91 | 73 | 0.54 | 0.14 |
| Rb | 39.17 | 27 | 0.18 | 0.04 |
| Au | 39.54 | 121 | 0.15 | 0.04 |

Limits and warnings
The motion is harmonic, so the peaks are symmetric. These values have no error bar of their own.
In S10 45% of the rms force at 600 K isn't harmonic, so its values at that temperature and above are rough.
For Rb in S10 45% of the rms force isn't harmonic at 300 K, so that element's motion is rough from there.
No separate long-range electric term is added to the phonons, so the splitting of longitudinal from transverse optical modes is missing at Γ and rough near it.

Wall time and hardware
The phonons, the pair distributions and the neutron spectra together, in the learned potential, for S10 (14 atoms in the cell): 5 s on one H100 and 20 CPU cores, both shared with up to five other calculations.
